# Phonons of F3-1 in DFT: Lu6GeAu

Calculated with VASP (r²SCAN+rVV10) and phonopy.

## The displacements

| Run | Atom | Displacement (Å) | Energy above the undisplaced cell (meV) | Restoring force over displacement (eV/Å²) | Electronic steps |
| --- | --- | --- | --- | --- | --- |
| 1 | Ge 1 | −0.0131 0.0000 0.0151 | 1.13 | 6.959 | 41 |
| 2 | Ge 1 | 0.0135 0.0147 0.0001 | 1.25 | 6.377 | 36 |
| 3 | Ge 1 | −0.0135 0.0147 −0.0001 | 1.07 | 6.131 | 31 |
| 4 | Lu 7 | −0.0131 0.0000 0.0151 | 0.68 | 4.271 | 28 |
| 5 | Lu 7 | 0.0135 0.0147 0.0001 | 0.73 | 3.886 | 26 |
| 6 | Lu 7 | −0.0135 0.0147 −0.0001 | 1.13 | 4.483 | 40 |
| 7 | Lu 13 | −0.0131 0.0000 0.0151 | 1.08 | 5.723 | 25 |
| 8 | Lu 13 | 0.0135 0.0147 0.0001 | 0.66 | 4.566 | 38 |
| 9 | Lu 13 | −0.0135 0.0147 −0.0001 | 0.17 | 4.003 | 23 |
| 10 | Lu 19 | −0.0131 0.0000 0.0151 | 1.21 | 5.834 | 31 |
| 11 | Lu 19 | 0.0135 0.0147 0.0001 | 0.56 | 5.073 | 38 |
| 12 | Lu 19 | −0.0135 0.0147 −0.0001 | 0.86 | 5.298 | 27 |
| 13 | Lu 25 | −0.0131 0.0000 0.0151 | 1.28 | 5.586 | 25 |
| 14 | Lu 25 | 0.0135 0.0147 0.0001 | 0.81 | 4.694 | 36 |
| 15 | Lu 25 | −0.0135 0.0147 −0.0001 | 1.27 | 5.684 | 32 |
| 16 | Lu 31 | −0.0131 0.0000 0.0151 | 1.19 | 5.719 | 29 |
| 17 | Lu 31 | 0.0135 0.0147 0.0001 | 0.56 | 4.694 | 40 |
| 18 | Lu 31 | −0.0135 0.0147 −0.0001 | 0.97 | 5.140 | 29 |
| 19 | Lu 37 | −0.0131 0.0000 0.0151 | 0.94 | 4.648 | 36 |
| 20 | Lu 37 | 0.0135 0.0147 0.0001 | 1.23 | 6.851 | 31 |
| 21 | Lu 37 | −0.0135 0.0147 −0.0001 | 1.29 | 5.093 | 76 |
| 22 | Au 43 | −0.0131 0.0000 0.0151 | 0.84 | 4.962 | 30 |
| 23 | Au 43 | 0.0135 0.0147 0.0001 | 0.99 | 3.763 | 29 |
| 24 | Au 43 | −0.0135 0.0147 −0.0001 | 1.03 | 5.383 | 28 |
| 25 | Ge 1 | 0.0131 0.0000 −0.0151 | 1.39 | 7.024 | 33 |
| 26 | Ge 1 | −0.0135 −0.0147 −0.0001 | 1.10 | 6.339 | 30 |
| 27 | Ge 1 | 0.0135 −0.0147 0.0001 | 1.42 | 6.125 | 25 |
| 28 | Lu 7 | 0.0131 0.0000 −0.0151 | 0.96 | 4.078 | 26 |
| 29 | Lu 7 | −0.0135 −0.0147 −0.0001 | 0.69 | 3.900 | 24 |
| 31 | Lu 13 | 0.0131 0.0000 −0.0151 | 1.26 | 5.835 | 26 |
| 32 | Lu 13 | −0.0135 −0.0147 −0.0001 | 1.03 | 4.730 | 28 |
| 33 | Lu 13 | 0.0135 −0.0147 0.0001 | 0.83 | 3.955 | 25 |
| 34 | Lu 19 | 0.0131 0.0000 −0.0151 | 1.16 | 5.923 | 25 |
| 35 | Lu 19 | −0.0135 −0.0147 −0.0001 | 1.35 | 4.826 | 30 |
| 36 | Lu 19 | 0.0135 −0.0147 0.0001 | 0.98 | 5.438 | 95 |
| 37 | Lu 25 | 0.0131 0.0000 −0.0151 | 0.89 | 5.552 | 36 |
| 38 | Lu 25 | −0.0135 −0.0147 −0.0001 | 0.99 | 4.771 | 28 |
| 39 | Lu 25 | 0.0135 −0.0147 0.0001 | 0.94 | 5.683 | 33 |
| 40 | Lu 31 | 0.0131 0.0000 −0.0151 | 1.01 | 5.878 | 33 |
| 41 | Lu 31 | −0.0135 −0.0147 −0.0001 | 0.10 | 4.430 | 51 |
| 42 | Lu 31 | 0.0135 −0.0147 0.0001 | 0.98 | 5.198 | 24 |
| 43 | Lu 37 | 0.0131 0.0000 −0.0151 | 0.94 | 4.975 | 33 |
| 44 | Lu 37 | −0.0135 −0.0147 −0.0001 | 1.45 | 6.941 | 23 |
| 45 | Lu 37 | 0.0135 −0.0147 0.0001 | 0.31 | 5.459 | 54 |
| 46 | Au 43 | 0.0131 0.0000 −0.0151 | 1.01 | 5.119 | 38 |
| 47 | Au 43 | −0.0135 −0.0147 −0.0001 | 0.65 | 3.931 | 40 |
| 48 | Au 43 | 0.0135 −0.0147 0.0001 | 0.97 | 5.032 | 28 |

## The run that the report quotes

```
DAV:  27    -0.174366516630E+04    0.18310E-05   -0.19800E-05 16680   0.757E-02    0.174E-01
DAV:  28    -0.174366499524E+04    0.17106E-03   -0.15120E-04 19080   0.473E-01    0.127E-01
DAV:  29    -0.174366488666E+04    0.10857E-03   -0.16048E-04 21000   0.424E-01    0.101E-01
DAV:  30    -0.174366488648E+04    0.18539E-06   -0.14930E-04 26070   0.817E-02    0.859E-02
DAV:  31    -0.174366489534E+04   -0.88594E-05   -0.10864E-04 21345   0.395E-02    0.824E-02
DAV:  32    -0.174366490011E+04   -0.47759E-05   -0.59977E-05 15810   0.185E-02    0.852E-02
DAV:  33    -0.174366490034E+04   -0.22235E-06   -0.86846E-06 11520   0.785E-03
   1 F= -.17436649E+04 E0= -.17435554E+04  d E =-.218977E+00
```

```
  FREE ENERGIE OF THE ION-ELECTRON SYSTEM (eV)
  ---------------------------------------------------
  free  energy   TOTEN  =     -1743.66490034 eV

  energy  without entropy=    -1743.44592337  energy(sigma->0) =    -1743.55541185
 POSITION                                       TOTAL-FORCE (eV/Angst)
 -----------------------------------------------------------------------------------
     -1.82965     11.69046      1.34945        -0.116876     -0.008415      0.088747
     -1.84278      5.79238      1.36454        -0.012068      0.002041     -0.007661
      6.27844      8.74142      1.42740        -0.014127      0.003227     -0.008886
     -5.45498      5.79238      7.01340         0.013183      0.003973      0.008483
    -13.57621      8.74142      6.95053         0.011849      0.002596      0.007016
     -5.45498     11.69046      7.01340         0.011808      0.003528      0.006810
     -2.03875      7.31076      3.97331        -0.009625      0.003470      0.008771
    -10.15997     10.25980      3.91045        -0.015349     -0.001705      0.012113
     -2.03875     13.20884      3.97331        -0.005621     -0.011119     -0.003881
     -5.25902      7.31076      4.40462         0.011381      0.001647     -0.008593
      2.86221     10.25980      4.46749         0.016912     -0.005241     -0.006984
     -5.25902     13.20884      4.40462         0.013495      0.004431     -0.012221
     -3.99915     10.20686      2.63221         0.029037      0.023103     -0.012193
     -3.99915      4.30879      2.63221         0.005079      0.006045      0.001974
      4.12208      7.25783      2.69508         0.001397      0.005053      0.006815
     -3.29862     10.20686      5.74572        -0.003538      0.002087     -0.005763
     -3.29862      4.30879      5.74572        -0.004320      0.000064     -0.001533
    -11.41985      7.25783      5.68285        -0.003639      0.010439     -0.001123
     -0.19229      9.17261      7.04802         0.013008      0.015869      0.012996
     -8.31351     12.12165      6.98515         0.027601      0.032352     -0.036200
     -8.31351      6.22358      6.98515         0.007890      0.036969      0.003931
     -7.10548      9.17261      1.32992        -0.009634      0.018107     -0.011423
      1.01575     12.12164      1.39279         0.021773      0.034577     -0.005415
      1.01575      6.22357      1.39279        -0.011091      0.033334     -0.007101
     -1.34159      8.79979      0.96017         0.008063     -0.009344     -0.009881
     -1.34159      2.90172      0.96017        -0.002432      0.003030     -0.000093
     -1.34159     14.69787      0.96017         0.004969     -0.003520     -0.003708
     -5.95618      8.79979      7.41776         0.003094     -0.013298      0.005837
     -5.95618      2.90171      7.41776        -0.006464     -0.002161      0.008032
     -5.95618     14.69786      7.41776        -0.007831     -0.004353      0.006806
     -0.44496     10.32606      3.77144        -0.016591     -0.013231     -0.010615
     -0.44496      4.42799      3.77144         0.004634     -0.016463      0.004304
     -8.56618      7.37703      3.70857        -0.006572     -0.016301      0.002333
     -6.85281     10.32606      4.60649        -0.006128     -0.015869     -0.010363
     -6.85281      4.42799      4.60649         0.017135     -0.006063      0.003275
      1.26842      7.37703      4.66936         0.000016     -0.017314     -0.010566
     -4.32168      7.26247      0.80771         0.026016     -0.006807      0.003634
      3.79955     10.21150      0.87058         0.024053     -0.007148      0.003859
     -4.32168     13.16054      0.80771         0.038721     -0.009458      0.008527
     -2.97609      7.26247      7.57022        -0.026763     -0.004622     -0.004790
    -11.09732     10.21151      7.50735        -0.020775     -0.008279     -0.007676
     -2.97609     13.16055      7.57022        -0.024404     -0.001785     -0.006890
     -0.70642      6.01971      6.34539         0.013715     -0.010486      0.002052
     -8.82764      8.96875      6.28253         0.030966     -0.005433     -0.010550
     -0.70642     11.91779      6.34539         0.028668     -0.012819     -0.014233
     -6.59135     11.91779      2.03254        -0.020785     -0.012029      0.002649
     -6.59135      6.01971      2.03254        -0.019851     -0.020122      0.004554
      1.52988      8.96875      2.09541        -0.019977     -0.002555      0.004827
 -----------------------------------------------------------------------------------
    total drift:                                0.014013     -0.050612      0.018647
```

## Frequencies at the wave vectors that the supercell holds, in THz

(0.333, 0.333, 0.333): 0.95 1.17 1.18 1.28 1.41 1.45 1.46 1.57 1.60 1.75 1.81 1.87 1.94 1.99 2.15 2.16 2.20 2.26 2.30 2.35 2.42 2.48 2.53 2.56 2.67 2.75 2.77 2.87 2.90 2.93 2.94 3.01 3.09 3.17 3.21 3.29 3.46 3.58 3.60 3.64 3.67 3.77 4.33 4.43 4.73 4.80 5.30 5.39

Further known sources of error: the form of the fit or interpolation.
